# Phonons of SnF4 in DFT: Zr2Ti2Mn3Fe2Sn3F44

Calculated with VASP (r²SCAN+rVV10) and phonopy.

## The displacements

| Run | Atom | Displacement (Å) | Energy above the undisplaced cell (meV) | Restoring force over displacement (eV/Å²) | Electronic steps |
| --- | --- | --- | --- | --- | --- |
| 1 | F 1 | 0.0145 0.0000 0.0137 | 1.64 | 13.744 | 10 |
| 2 | F 17 | 0.0085 −0.0085 0.0160 | 0.29 | 5.903 | 10 |
| 3 | Sn 65 | 0.0145 0.0000 0.0137 | 6.30 | 36.370 | 15 |
| 4 | F 1 | −0.0145 −0.0000 −0.0137 | 1.82 | 13.070 | 15 |
| 5 | F 17 | −0.0085 0.0085 −0.0160 | 0.28 | 5.907 | 9 |
| 6 | Sn 65 | −0.0145 −0.0000 −0.0137 | 6.30 | 36.348 | 14 |

## The run that the report quotes

```
DAV:   9    -0.781257654924E+03    0.31090E-03   -0.45109E-04  1448   0.595E-01    0.921E-02
DAV:  10    -0.781257661296E+03   -0.63721E-05   -0.23035E-04  1256   0.164E-01    0.363E-02
DAV:  11    -0.781257655037E+03    0.62592E-05   -0.45039E-05  1136   0.814E-02    0.179E-02
DAV:  12    -0.781257638878E+03    0.16159E-04   -0.34234E-05  1072   0.365E-02    0.248E-02
DAV:  13    -0.781257651836E+03   -0.12958E-04   -0.20813E-06   600   0.408E-02    0.131E-02
DAV:  14    -0.781257657728E+03   -0.58920E-05   -0.32113E-06   624   0.245E-02    0.728E-03
DAV:  15    -0.781257659261E+03   -0.15332E-05   -0.26535E-06   576   0.173E-02
   1 F= -.78125766E+03 E0= -.78125766E+03  d E =-.733787E-28
```

```
  FREE ENERGIE OF THE ION-ELECTRON SYSTEM (eV)
  ---------------------------------------------------
  free  energy   TOTEN  =      -781.25765926 eV

  energy  without entropy=     -781.25765926  energy(sigma->0) =     -781.25765926
 POSITION                                       TOTAL-FORCE (eV/Angst)
 -----------------------------------------------------------------------------------
      0.00000     -4.06530     -1.88996         0.000896     -0.001830      0.013209
      0.00000     -8.13061     -1.88996        -0.001318      0.000000      0.009533
      0.00000    -12.19591     -1.88996         0.000896      0.001830      0.013209
     -0.00000     -8.13061      5.78883         0.015512      0.000000      0.324381
      4.06530     -4.06530      5.78883        -0.000923     -0.002989      0.012901
      4.06530     -8.13061      5.78883        -0.005752      0.000000      0.022631
      4.06530    -12.19591      5.78883        -0.000923      0.002989      0.012901
      4.06531     -8.13061     -1.88996        -0.009523      0.000000      0.004558
      2.03265    -14.22857      1.94944        -0.005043     -0.009136     -0.000119
      2.03265     -2.03265      1.94944        -0.005043      0.009136     -0.000119
      2.03265     -6.09796      1.94944         0.000231      0.001517      0.012683
      2.03265    -10.16326      1.94944         0.000231     -0.001517      0.012683
      6.09796     -6.09796      1.94944         0.005042     -0.001385      0.017755
      6.09796    -10.16326      1.94944         0.005042      0.001385      0.017755
      6.09796     -6.09795      9.62823        -0.001743      0.000227      0.008255
      6.09796    -10.16326      9.62823        -0.001743     -0.000227      0.008255
      6.09796     -8.13061     -0.00000         0.099575      0.000000      0.011420
      6.09796     -4.06530      7.67879         0.000264     -0.002221      0.000554
      6.09796     -8.13061      7.67879        -0.009051     -0.000000     -0.001039
      6.09796    -12.19591      7.67879         0.000264      0.002221      0.000554
      2.03265     -8.13061     -0.00000        -0.008348     -0.000000     -0.000731
      2.03265    -12.19592     -0.00000         0.000041     -0.001965      0.000589
      2.03265     -8.13061      7.67879         0.118079      0.000000      0.009719
      2.03265     -4.06531      0.00000         0.000041      0.001965      0.000589
     -0.00000    -10.16326      3.83940         0.004985     -0.003644     -0.003954
      0.00000     -6.09796     -3.83940         0.004668     -0.003804     -0.003485
      0.00000    -10.16326     -3.83940         0.004668      0.003804     -0.003485
     -0.00000     -6.09796      3.83940         0.004985      0.003644     -0.003954
      4.06530     -2.03265      3.83940        -0.012364     -0.000174     -0.003717
      4.06530     -6.09796      3.83940         0.001828      0.000029      0.001274
      4.06530    -10.16326      3.83940         0.001828     -0.000029      0.001274
      4.06530    -14.22857      3.83940        -0.012364      0.000174     -0.003717
      0.00000     -2.03265      0.00000         0.009533      0.000632      0.010549
     -0.00000     -6.09796      0.00000        -0.000923     -0.000100     -0.000766
      0.00000    -10.16326     -0.00000        -0.000923      0.000100     -0.000766
     -0.00000    -14.22857     -0.00000         0.009533     -0.000632      0.010549
      4.06531    -10.16326      0.00000        -0.004712     -0.013316      0.000641
      4.06530     -6.09796      7.67879        -0.004500     -0.014051      0.000510
      4.06530    -10.16326      7.67879        -0.004500      0.014051      0.000510
      4.06530     -6.09796     -0.00000        -0.004712      0.013316      0.000641
      2.03265    -12.19591      3.83940        -0.000058     -0.006761     -0.001285
      2.03265     -8.13061     -3.83940        -0.003825     -0.000000     -0.006306
      2.03265     -4.06530      3.83940        -0.000058      0.006761     -0.001285
      2.03265     -8.13061      3.83940         0.003624     -0.000000     -0.001491
      6.09796     -4.06530      3.83940        -0.000278     -0.007142     -0.001058
      6.09796     -8.13061      3.83940         0.003628     -0.000000     -0.000655
      6.09796    -12.19591      3.83940        -0.000278      0.007142     -0.001058
      6.09796     -8.13061     11.51819        -0.003639     -0.000000     -0.006497
      6.09796     -2.03265      5.72936        -0.005576     -0.009008     -0.024595
      6.09796     -6.09796      5.72936        -0.000260     -0.001923     -0.012608
      6.09796    -10.16326      5.72936        -0.000260      0.001923     -0.012608
      6.09796    -14.22857      5.72936        -0.005576      0.009008     -0.024595
      2.03265    -10.16326     -1.94944        -0.002264      0.000356     -0.015687
      2.03265     -6.09796      5.72936         0.005045      0.001411     -0.007146
      2.03265    -10.16326      5.72936         0.005045     -0.001411     -0.007146
      2.03265     -6.09796     -1.94944        -0.002264     -0.000356     -0.015687
     -0.00000    -12.19592      1.88996         0.000523     -0.001516     -0.010721
      0.00000     -8.13061     -5.78883         0.010178      0.000000      0.326878
     -0.00000     -4.06531      1.88996         0.000523      0.001516     -0.010721
     -0.00000     -8.13061      1.88996        -0.001387     -0.000000     -0.014365
      4.06530     -4.06531      1.88996        -0.001365      0.002858     -0.010844
      4.06530     -8.13061      1.88996        -0.006571     -0.000000     -0.001773
      4.06530    -12.19592      1.88996        -0.001365     -0.002858     -0.010844
      4.06530     -8.13061      9.56875        -0.009809     -0.000000     -0.019830
      0.01454      0.00000      0.01373        -0.334870     -0.000000     -0.704825
      0.00000     -4.06531      0.00000        -0.005947      0.000010     -0.005247
      0.00000     -8.13061      0.00000         0.010814      0.000000      0.006570
     -0.00000    -12.19592      0.00000        -0.005947     -0.000010     -0.005247
      4.06531     -8.13061      0.00000         0.074402     -0.000000     -0.005007
      4.06530     -4.06530      7.67879         0.005416      0.023783     -0.003826
      4.06530     -8.13061      7.67879         0.074189     -0.000000     -0.005701
      4.06530     -4.06531      0.00000         0.005416     -0.023783     -0.003826
      2.03265    -10.16326      3.83940        -0.012889      0.011217     -0.000440
      2.03265     -6.09796     -3.83940         0.012485      0.013874      0.026664
      2.03265     -2.03265      3.83940         0.012485     -0.013874      0.026664
      2.03265     -6.09796      3.83940        -0.012889     -0.011217     -0.000440
      6.09796     -2.03265      3.83940         0.012561      0.014013      0.026368
      6.09796     -6.09796      3.83940        -0.012624      0.010872     -0.000187
      6.09796    -10.16326      3.83940        -0.012624     -0.010872     -0.000187
      6.09796     -6.09796     11.51819         0.012561     -0.014013      0.026368
 -----------------------------------------------------------------------------------
    total drift:                                0.013756      0.000018     -0.000727
```

## Frequencies at the wave vectors that the supercell holds, in THz

(0.000, 0.000, 0.500): 1.51 1.51 2.74 4.38 4.38 4.48 4.48 5.93 7.04 7.04 7.54 16.52 16.52 18.87 20.91

(0.500, 0.000, 0.250): 1.75 2.37 3.40 4.65 4.97 5.79 6.08 6.13 6.44 7.95 8.91 16.27 16.49 19.20 20.45

(0.250, −0.250, 0.000): 2.24 3.46 4.38 4.49 4.74 5.14 5.68 6.15 7.01 7.95 8.18 15.64 16.53 19.43 20.76

(0.500, 0.500, 0.000): 3.10 3.18 3.22 3.26 4.50 6.55 6.58 6.68 8.06 8.81 8.98 14.60 16.41 19.76 20.42

Further known sources of error: the electrons' incomplete convergence; the phonons' missing dipole–dipole term.
